# Excerpts of the DFT runs: K4TlSb6AuO18

Calculated with VASP (r²SCAN+rVV10).

The nominal charges in K4TlSb6AuO18 are K +1, Tl +1, Sb +5, Au +1 and O -2.

VASP, the last line of OSZICAR for every state that had DFT:
polymorph F1-1, state F1-1, 60 atoms: 1 F= -.87808377E+03 E0= -.87808377E+03  d E =-.139941E-30
    E0 / atoms = -878.08377 / 60 = -14.63473 eV
polymorph F1-2, state F1-2, 60 atoms: 1 F= -.87807781E+03 E0= -.87807781E+03  d E =-.107660E-42
    E0 / atoms = -878.07781 / 60 = -14.63463 eV
polymorph F1, state F1-3, 60 atoms: 1 F= -.87807566E+03 E0= -.87807566E+03  d E =-.460090E-32
    E0 / atoms = -878.07566 / 60 = -14.63459 eV
polymorph F1, state F1-14, 60 atoms: 1 F= -.87805996E+03 E0= -.87805996E+03  d E =-.863770E-47
    E0 / atoms = -878.05996 / 60 = -14.63433 eV
polymorph S15, state S15, 60 atoms: 1 F= -.87803094E+03 E0= -.87803094E+03  d E =-.453180E-53
    E0 / atoms = -878.03094 / 60 = -14.63385 eV
polymorph S28, state S28, 60 atoms: 1 F= -.87801848E+03 E0= -.87801848E+03  d E =-.700045E-36
    E0 / atoms = -878.01848 / 60 = -14.63364 eV
polymorph S28, state S24, 60 atoms: 1 F= -.87801662E+03 E0= -.87801662E+03  d E =-.293381E-35
    E0 / atoms = -878.01662 / 60 = -14.63361 eV
polymorph F1, state F1-37, 60 atoms: 1 F= -.87798267E+03 E0= -.87798267E+03  d E =-.672805E-21
    E0 / atoms = -877.98267 / 60 = -14.63304 eV
polymorph S23, state S23, 60 atoms: 1 F= -.87794289E+03 E0= -.87794289E+03  d E =-.114237E-79
    E0 / atoms = -877.94289 / 60 = -14.63238 eV
polymorph S33, state S33, 60 atoms: 1 F= -.87793175E+03 E0= -.87793175E+03  d E =-.973452E-89
    E0 / atoms = -877.93175 / 60 = -14.63220 eV
polymorph F1, state F1-73, 60 atoms: 1 F= -.87791111E+03 E0= -.87791111E+03  d E =-.191468E-93
    E0 / atoms = -877.91111 / 60 = -14.63185 eV
polymorph S68, state S68, 60 atoms: 1 F= -.87788284E+03 E0= -.87788284E+03  d E =-.262254E-69
    E0 / atoms = -877.88284 / 60 = -14.63138 eV
polymorph S1542, state S1542, 60 atoms: 1 F= -.87739820E+03 E0= -.87739820E+03  d E =-.404227E-46
    E0 / atoms = -877.39820 / 60 = -14.62330 eV
polymorph F1, state F1-SQS, 60 atoms: 1 F= -.87685691E+03 E0= -.87685691E+03  d E =-.100805E-43
    E0 / atoms = -876.85691 / 60 = -14.61428 eV
The same for the competing phases that are in no reaction up to 1200 K:
O6Sb4 (a lone molecule), 10 atoms: 1 F= -.14789899E+03 E0= -.14789899E+03  d E =-.312923E-25
    E0 / atoms = -147.89899 / 10 = -14.78990 eV

VASP's OSZICAR for state F1-14:
       N       E                     dE             d eps       ncg     rms          rms(c)
DAV:   1    -0.880057621744E+03   -0.88006E+03   -0.25033E+01 13176   0.567E+01    0.986E+00
DAV:   2    -0.878010718357E+03    0.20469E+01   -0.58177E+00 12824   0.429E+01    0.420E+00
DAV:   3    -0.878030468367E+03   -0.19750E-01   -0.19426E+00 13440   0.103E+01    0.347E+00
DAV:   4    -0.878054847861E+03   -0.24379E-01   -0.23565E-01 13336   0.533E+00    0.251E+00
DAV:   5    -0.878058523946E+03   -0.36761E-02   -0.52879E-02 13440   0.276E+00    0.397E-01
DAV:   6    -0.878059305484E+03   -0.78154E-03   -0.22359E-02 13304   0.136E+00    0.312E-01
DAV:   7    -0.878059975562E+03   -0.67008E-03   -0.73653E-03 13440   0.593E-01    0.370E-01
DAV:   8    -0.878060112794E+03   -0.13723E-03   -0.15692E-03 12912   0.284E-01    0.386E-01
DAV:   9    -0.878060052161E+03    0.60633E-04   -0.39610E-04  9200   0.233E-01    0.309E-01
DAV:  10    -0.878061631775E+03   -0.15796E-02   -0.80624E-03 12496   0.978E-01    0.753E-01
DAV:  11    -0.878059857754E+03    0.17740E-02   -0.36829E-03 11776   0.849E-01    0.178E-01
DAV:  12    -0.878059911169E+03   -0.53415E-04   -0.12560E-03 10784   0.163E-01    0.128E-01
DAV:  13    -0.878059964543E+03   -0.53374E-04   -0.77930E-05  6872   0.124E-01    0.125E-01
DAV:  14    -0.878059964903E+03   -0.36063E-06   -0.30164E-05  5952   0.671E-02
   1 F= -.87805996E+03 E0= -.87805996E+03  d E =-.863770E-47

VASP's OUTCAR for state F1-14, positions and forces, with the atoms in the order O O O O O O O O O O O O O O O O O O O O O O O O O O O O O O O O O O O O K K K K K K K K Sb Sb Sb Sb Sb Sb Sb Sb Sb Sb Sb Sb Au Au Tl Tl:
 POSITION                                       TOTAL-FORCE (eV/Angst)
 -----------------------------------------------------------------------------------
      7.55956      6.93904     10.35027        -0.003223     -0.001524     -0.005238
     11.09488      1.54190     10.31765        -0.002028     -0.000573     -0.003923
     13.97967      7.34602     10.30230        -0.000379      0.006104     -0.004537
      9.65364      0.98595      4.30487         0.002427      0.000719     -0.001696
     10.60327      3.66541      4.33005        -0.003362     -0.002091     -0.006053
      7.83238      3.14317      4.37520         0.000287     -0.000849     -0.006645
      2.88628      0.96280      8.07217        -0.000325     -0.000554      0.004291
      6.55375      6.34542      8.12484         0.003033      0.004017     -0.001494
      9.32198      0.44118      8.04953         0.002451     -0.002526      0.005729
      9.58304      4.27609      2.07949         0.008149      0.000847      0.009770
     10.66579      1.57649      2.04247         0.000149      0.001865      0.002871
      7.78228      2.01642      2.10581        -0.001773     -0.002803      0.003466
      7.53817      1.54594     10.36452         0.001270     -0.001551     -0.001662
      6.46961      4.22829     10.35029         0.004632     -0.002707     -0.003932
      4.70836      1.99836     10.36938         0.000526      0.002532     -0.005178
      5.00173      3.70649      4.37364         0.003202      0.001009     -0.005890
      5.92051      6.38092      4.21093        -0.001630      0.004586      0.002767
     12.46054      5.86894      4.30203         0.001640     -0.004261     -0.002291
      7.46807      3.66229      8.07116        -0.006556      0.002606      0.004171
      6.54491      0.95768      8.07563         0.002375      0.003669      0.001501
      4.67742      3.11726      8.07060        -0.000989     -0.002441      0.005269
      4.91880      6.95185      1.98130        -0.001895     -0.000161      0.005319
      5.99917      4.21936      2.09567        -0.007051      0.000399      0.006701
     12.41750      4.62676      2.07136         0.002482     -0.004089      0.005311
     12.20797      4.28807     10.27679        -0.001545     -0.002238     -0.008403
     11.08627      6.91835     10.34257        -0.001945      0.004303     -0.004012
      9.35457      4.62730     10.28809        -0.004806     -0.002636     -0.012247
      9.62397      6.37477      4.30760        -0.001017      0.002872     -0.004582
      5.92791      0.97101      4.37499        -0.001516      0.002198     -0.004328
      3.17685      0.40043      4.23415        -0.000198     -0.000803     -0.002462
     12.09094      6.40231      8.10022        -0.002521      0.000799      0.002381
     11.21390      3.62243      8.04274         0.001924     -0.002604      0.005755
      9.29823      5.81709      8.04572        -0.003607     -0.001033      0.000518
      4.98819      1.57210      2.08573        -0.001225      0.000651      0.000522
     10.69649      6.95883      2.06327         0.002642      0.003233      0.004394
      7.79921      7.38703      1.96636         0.000032     -0.000564      0.003288
      3.15319      2.52664      5.73359        -0.000622      0.000712     -0.000558
      9.32210      2.61445      6.64389         0.001282      0.001174      0.000399
      4.66015      5.27375      6.68298        -0.003046     -0.001704      0.000328
      3.20246      2.50597      0.36023        -0.000522      0.000625     -0.001083
      7.74185      5.32191      5.71767         0.002999     -0.000814     -0.000622
      9.35022      7.96110      6.64765        -0.001119     -0.001044      0.000513
      6.69138      0.88981      0.05868        -0.004453      0.004604     -0.002498
     12.44984      7.99138      5.74124         0.000032     -0.000531     -0.002032
      6.25828      2.60497      3.27774         0.001464      0.003349     -0.000972
     10.89095     -0.07256      9.16704        -0.008872      0.001185     -0.001604
      9.35944      2.61252      3.15820        -0.000161      0.010293     -0.007387
      7.78761     -0.06536      9.23993         0.005551     -0.006550     -0.005980
     10.89207      5.29567      3.19795        -0.004640     -0.003075     -0.004188
      6.22701      2.57628      9.20840         0.000892      0.005199      0.003874
      4.67455      5.25540      3.13001        -0.002045     -0.003552      0.001886
     12.44606      2.57189      9.26781        -0.003118      0.010640      0.009710
      6.22175      8.02384      3.13767         0.005142      0.001574      0.005762
     10.86178      5.23868      9.13721         0.007169     -0.005322     -0.000213
      9.39349      7.98303      3.13931         0.001478     -0.004898      0.000234
      7.78838      5.23516      9.24984         0.003156     -0.010507      0.003863
      7.70397      6.90318     12.36526        -0.010610     -0.003925      0.000937
     10.80102      7.08570     12.34585         0.017199     -0.008618      0.006220
      7.71920      4.21382      0.22087         0.003282      0.000803     -0.000747
     13.96528      5.36637     11.90853        -0.000068      0.003978      0.004707
 -----------------------------------------------------------------------------------
    total drift:                                0.012048     -0.010118     -0.011536
